# Excerpts of the magnetic runs: K5Mn5Se3Br9 (part 1 of 5)

The nominal charges in K5Mn5Se3Br9 are K +1, Mn +2, Se -2 and Br -1.

Starting structure, polymorph S57, as r²SCAN+rVV10 relaxed it
atoms  volume (Å³ an atom)
22     29.789

Our DFT code, linear response in r²SCAN+U, polymorph S57, in a first state, with U in = Mn 4.0 eV, cell repeated 2×1×1
Crystal: 44 atoms, lattice volume = 1310.725 Å³
Mn (atom 5 and its equivalents): n₀ = 5.2048, χ₀ = -0.0602 eV⁻¹, χ = -0.0510 eV⁻¹, U = 3.005 eV
Mn (atom 6 and its equivalents): n₀ = 5.1963, χ₀ = -0.0555 eV⁻¹, χ = -0.0483 eV⁻¹, U = 2.681 eV
Mn (atom 7 and its equivalents): n₀ = 5.2123, χ₀ = -0.0611 eV⁻¹, χ = -0.0518 eV⁻¹, U = 2.937 eV
Mn (atom 8 and its equivalents): n₀ = 5.2190, χ₀ = -0.0664 eV⁻¹, χ = -0.0551 eV⁻¹, U = 3.089 eV
Mn (atom 9 and its equivalents): n₀ = 5.2050, χ₀ = -0.0601 eV⁻¹, χ = -0.0511 eV⁻¹, U = 2.937 eV

Our DFT code, linear response in r²SCAN+U, polymorph S57, in the lowest state of the search below, with U in = Mn 2.93 eV, cell repeated 2×1×1
Crystal: 44 atoms, lattice volume = 1310.725 Å³
Mn (atom 5 and its equivalents): n₀ = 5.2296, χ₀ = -0.0712 eV⁻¹, χ = -0.0583 eV⁻¹, U = 3.117 eV
Mn (atom 6 and its equivalents): n₀ = 5.2197, χ₀ = -0.0653 eV⁻¹, χ = -0.0551 eV⁻¹, U = 2.820 eV
Mn (atom 7 and its equivalents): n₀ = 5.2382, χ₀ = -0.0722 eV⁻¹, χ = -0.0591 eV⁻¹, U = 3.053 eV
Mn (atom 8 and its equivalents): n₀ = 5.2460, χ₀ = -0.0788 eV⁻¹, χ = -0.0630 eV⁻¹, U = 3.187 eV
Mn (atom 9 and its equivalents): n₀ = 5.2303, χ₀ = -0.0712 eV⁻¹, χ = -0.0585 eV⁻¹, U = 3.053 eV

U by element, polymorph S57. The U used comes from the state before the last search, as the mean over that element's sites, and the last column is how far it moves when recalculated in that search's lowest state
element  U used (eV)  from             change (eV)
Mn       2.93         linear response  0.12

Occupation-matrix control in r²SCAN+U, polymorph S57, Mn with 5 electrons: 5 of 5 starts converged (the shell has 1 high-spin filling), and the lowest 5 are listed
start                        above lowest (eV an ion)  gap (eV)  moments (μB)
↑ z2 xz yz x2-y2 xy, ↓ none  0.0000                    2.37      Mn |m| 4.45 to 4.55
↑ z2 xz yz x2-y2, ↓ z2       0.0000                    2.37      Mn |m| 4.45 to 4.55
↑ z2 xz yz x2-y2, ↓ x2-y2    1.1591                    1.31      Mn |m| 2.78 to 4.52
↑ z2 xz x2-y2, ↓ z2 x2-y2    2.4349                    2.35      Mn |m| 0.89 to 0.98
↑ z2 yz x2-y2, ↓ z2 x2-y2    2.4364                    2.36      Mn |m| 0.91 to 0.94

Our DFT code, U-ramping in r²SCAN+U, polymorph S57 (some columns)
ramp step   1: up U = 0.0000 eV  F+E_penalty+E_count = -68833.97343432 eV  (n_scf = 22, accepted)
ramp step   2: up U = 0.2500 eV  F+E_penalty+E_count = -68833.76397944 eV  (n_scf = 11, accepted)
ramp step   3: up U = 0.5000 eV  F+E_penalty+E_count = -68833.55969977 eV  (n_scf = 11, accepted)
ramp step   4: up U = 1.0000 eV  F+E_penalty+E_count = -68833.16618755 eV  (n_scf = 12, accepted)
ramp step   5: up U = 1.5000 eV  F+E_penalty+E_count = -68832.79195982 eV  (n_scf = 12, accepted)
ramp step   6: up U = 2.2500 eV  F+E_penalty+E_count = -68832.26479176 eV  (n_scf = 12, accepted)
ramp step   7: up U = 2.9300 eV  F+E_penalty+E_count = -68831.82007396 eV  (n_scf = 12, accepted)

The routes to the ground state at that U, polymorph S57. Each is named for its start, which the run is free to leave. The fillings tried have the nominal charge's count of electrons, or one within an electron of it. Where none of them beat the state that the search began with, an element's lowest filling is that state's
route                          E (eV)        gap (eV)  moments (μB)
lowest of all                  -68831.93356  2.725     Mn +4.45,+4.53,+4.43,-4.43,-4.46
each element's lowest filling  -68831.82007  2.374     Mn +4.47,+4.55,+4.45,+4.45,+4.47
Our code's search              -68831.93356  2.725     Mn +4.45,+4.53,+4.43,-4.43,-4.46
U-ramping                      -68831.82007  2.374     Mn +4.47,+4.55,+4.45,+4.45,+4.47

Unlike fillings after relaxation of the cell and atoms in r²SCAN+U+D4, polymorph S57. The spin orders are calculated on filling 1
state      atoms  volume (Å³ an atom)  space group  E (eV)        gap (eV)  moments (μB)
filling 1  22     30.754               P1           -68833.72234  2.316     Mn +4.50,+4.58,+4.48,+4.49,+4.51
filling 2  22     30.159               P1           -68827.89327  1.244     Mn +2.80,+4.55,+4.47,+2.81,+2.80

The same in HSE06+D4, polymorph S57
state      E (eV)        gap (eV)  moments (μB)
filling 1  -68696.00886  2.763     Mn +4.47,+4.55,+4.45,+4.45,+4.48
filling 2  -68690.56071  1.586     Mn +2.78,+4.52,+4.44,+2.80,+2.79

The primitive cell to which the supercells and wavevectors below refer, and its spins, polymorph S57
a =   4.2181   0.0038   0.0011  (Å; length 4.218)
b =   1.5841  10.1981   0.0205  (Å; length 10.320)
c =   0.6601   3.5519  15.7381  (Å; length 16.147)
element  fractional position   moment (μB)
Mn       0.1667 0.6892 0.1072  +4.50
Mn       0.1024 0.4932 0.9329  +4.58
Mn       0.3140 0.2724 0.5311  +4.48
Mn       0.5469 0.7832 0.8775  +4.49
Mn       0.0025 0.9728 0.5000  +4.51

Collinear spin orders in r²SCAN+U, polymorph S57: the lowest 14 of 56, each against parallel spins in its own supercell (rows of the matrix on the primitive cell)
supercell    spins       above parallel (meV a primitive cell)  gap (eV)
101/010/002  uuuudddddu  -100.410                               2.98
200/010/001  ududdduduu  -100.316                               2.98
101/011/002  uuuuuddddd  -100.205                               2.95
110/020/001  uddddduuuu  -100.113                               2.95
200/010/001  uddduduuud  -99.994                                2.97
110/020/001  ududududud  -99.909                                2.94
101/011/002  uududddudu  -99.815                                2.94
101/011/002  uddudduudu  -97.103                                3.11
200/010/001  uuuddddduu  -97.075                                3.10
101/011/002  uduuududdd  -97.012                                3.10
200/010/001  uuddudduud  -96.492                                3.10
101/011/002  uuududddud  -92.833                                2.98
200/010/001  uduudduddu  -92.607                                2.99
101/011/002  uuddddduuu  -92.475                                2.96

The order that is called the lowest from here on, polymorph S57
uuuudddddu in 101/010/002

Heisenberg fit, E = −Σ J s·s′ over pairs of unit spins within 7.75 Å, polymorph S57: 56 orders, rms energy 79.251 meV, rms miss of an order that is left out 0.238 meV
pair   distance (Å)  pairs a cell  J (meV)         error (meV)
Mn–Mn  3.47–3.47     1             -8.402          0.382
Mn–Mn  3.68–3.70     2             -9.662          0.266
Mn–Mn  3.86–3.86     1             -3.439          0.027
Mn–Mn  3.95–3.95     1             -8.289          0.211
Mn–Mn  4.01–4.01     1             -4.159          0.516
Mn–Mn  4.22–4.22     5             -3.934          0.005
Mn–Mn  4.46–4.46     1             -4.668          0.504
Mn–Mn  5.17–5.17     1             -1.799          0.903
Mn–Mn  6.21–6.21     1             not determined
Mn–Mn  6.28–6.28     1             -0.098          0.027
Mn–Mn  6.38–6.38     1             -0.064          0.027
Mn–Mn  6.63–6.63     1             -0.020          0.026
Mn–Mn  6.78–6.78     1             1.417           0.266
Mn–Mn  6.83–6.83     1             not determined
Mn–Mn  6.85–6.85     1             not determined
Mn–Mn  7.05–7.05     1             0.012           0.028
Mn–Mn  7.13–7.13     1             not determined
Mn–Mn  7.21–7.21     1             0.044           0.026
Mn–Mn  7.32–7.32     1             0.033           0.026
Mn–Mn  7.36–7.36     1             not determined
Mn–Mn  7.52–7.53     2             -0.033          0.018
Mn–Mn  7.58–7.59     1             -0.013          0.026
Mn–Mn  7.62–7.62     1             -0.034          0.026
Mn–Mn  7.73–7.73     1             not determined

Our DFT code, HSE06, polymorph S57, the lowest order, run in supercell 101/010/002
Crystal: 44 atoms, lattice volume = 1353.183 Å³
Magnetization: 0.0000 μB (231.0000 up, 231.0000 down)
Absolute magnetization: 49.2697 μB (∫|ρ↑−ρ↓|, with the PAW one-centre terms)
E sigma→0 (E₀):  -137383.857739 eV

Our DFT code, HSE06, polymorph S57, a rival (uuddu in 100/010/001), run in supercell 101/010/002
Crystal: 44 atoms, lattice volume = 1353.183 Å³
Magnetization: 10.0000 μB (236.0000 up, 226.0000 down)
Absolute magnetization: 49.5282 μB (∫|ρ↑−ρ↓|, with the PAW one-centre terms)
E sigma→0 (E₀):  -137383.799611 eV


Classical Monte Carlo on the fitted couplings, without anisotropy, polymorph S57. Those that aren't determined keep the damped fit's own values. The order parameter m is the root of the spins' share in their strongest wavevector, and the other columns are the largest cell's. χ is from the net moment's mean square with nothing subtracted, so in a cell with a net moment it grows with the cell
T (K)  m, 400 spins  m, 1680 spins  m, 4320 spins  C (k_B a spin)  χ (μB/T a spin)  net moment / saturation  wavevector
2      0.389         0.285          0.186          1.11            0.027            0.002                    0.5 0.125 0.333
3.88   0.412         0.264          0.177          1.00            0.0304           0.002                    0.5 0.375 0.667
5      0.369         0.240          0.171          1.13            0.0262           0.002                    0.5 0.375 0.167
6.37   0.361         0.232          0.158          1.17            0.0311           0.003                    0.5 0.5 0.333

Peaks in that Monte Carlo, polymorph S57
spins  peak of m's variance (K)  maximum of smoothed C (K)  its height (k_B a spin)
400    3.92                      10.5                       1.10
1680   3.94                      7.88                       1.15
4320   2.72                      12.1                       1.16
peak of m's variance for 8 sets of couplings drawn from the fit's errors, each cooled through half as many temperatures, 400 spins (K): 3.64, 3.56, 4.77, 4.92, 3.57, 3.61, 3.62, 3.34
their standard deviation (K): 0.6
m at the lowest temperature (2 K), from the smallest cell to the largest: 0.389, 0.285, 0.186
the largest cell's strongest wavevector at the 1 temperatures below the peak: 0.5 0.125 0.333 at 1
its highest m there: 0.186, too low to establish an order with one wavevector

The lowest order after its own relaxation in r²SCAN+U+D4, polymorph S57. A supercell has its own k-mesh, so this energy doesn't compare with the primitive cell's
state         atoms  volume (Å³ an atom)  space group  E (eV)         gap (eV)  moments (μB)
lowest order  44     30.632               P1           -137667.66962  3.001     Mn |m| 4.44 to 4.56



Our DFT code, the lowest of the runs with spin–orbit coupling, polymorph S57. Fully relativistic potentials give this energy a zero of its own.
Magnetization: |M| = 0.0000 μB,  M = (-0.0000, +0.0000, +0.0000) μB
E sigma→0 (E₀):  -137566.522870 eV
--- Hubbard shell moments (per corrected site; Tr N in electrons; μ in μ_B) ---
  shell 0 (Mn): Tr N=5.2349  μ_S=(+4.4827, -1.2584, +0.8072)  μ_L=(+0.0070, -0.0031, +0.0015)  μ=(+4.4897, -1.2616, +0.8087)
  shell 1 (Mn): Tr N=5.2180  μ_S=(+4.5096, -1.2659, +0.8119)  μ_L=(+0.0073, -0.0016, +0.0008)  μ=(+4.5168, -1.2674, +0.8128)
  shell 2 (Mn): Tr N=5.2371  μ_S=(+4.4854, -1.2589, +0.8075)  μ_L=(+0.0087, -0.0012, +0.0015)  μ=(+4.4941, -1.2601, +0.8091)
  shell 3 (Mn): Tr N=5.2538  μ_S=(+4.4603, -1.2518, +0.8028)  μ_L=(+0.0066, -0.0014, +0.0012)  μ=(+4.4669, -1.2532, +0.8041)
  shell 4 (Mn): Tr N=5.2325  μ_S=(-4.4879, +1.2599, -0.8080)  μ_L=(-0.0071, +0.0029, -0.0020)  μ=(-4.4950, +1.2628, -0.8101)
  (the other shells' lines are left out)



Our DFT code, high-frequency dielectric tensor by linear response in HSE06, polymorph S57, and the hybrid's share of exact exchange
  3.364   -0.028   -0.021
 -0.028    3.207    0.009
 -0.021    0.009    3.193
3 / trace = 3 / 9.764 = 0.307
Our DFT code warned that the k-mesh looks too coarse for this response.

On the structure relaxed in r2SCAN+EpsX+D4, polymorph S57 (44 atoms, P1, 30.175 Å³ an atom). The gaps are between the points of a coarse k-mesh, and so are upper limits
method and order                E (eV)         gap (eV)  net moment (μB)  moments (μB)
r2SCAN+EpsX+D4, lowest order    -137647.64517  4.844     0.0              Mn |m| 4.46 to 4.57
r2SCAN+EpsX+D4, parallel spins  -137647.3503   4.168     50.0             Mn |m| 4.49 to 4.58
HSE06+D4, lowest order          -137392.68981  3.412     0.0              Mn |m| 4.38 to 4.51

The lowest order's own cell after that relaxation, and its moments over 0.3 μB, polymorph S57
a =   8.3617   0.0052  -0.0006  (Å; length 8.362)
b =  -1.5673 -10.1448  -0.0093  (Å; length 10.265)
c =   3.5326  -3.5145 -15.6566  (Å; length 16.430)
element  fractional position   moment (μB)
Mn       0.1368 0.3115 0.8929  +4.50
Mn       0.5134 0.5047 0.0673  +4.57
Mn       0.4218 0.7283 0.4695  +4.48
Mn       0.7142 0.2195 0.1216  +4.46
Mn       0.2541 0.0265 0.4996  -4.50
Mn       0.6368 0.3115 0.8929  -4.50
Mn       0.0134 0.5047 0.0673  -4.57
Mn       0.9217 0.7283 0.4695  -4.48
Mn       0.2142 0.2195 0.1216  -4.46
Mn       0.7541 0.0265 0.4996  +4.50

Starting structure, polymorph F2 (state F2-1), as r²SCAN+rVV10 relaxed it
atoms  volume (Å³ an atom)
22     29.880

Our DFT code, linear response in r²SCAN+U, polymorph F2, in a first state, with U in = Mn 4.0 eV, cell repeated 2×1×1
Crystal: 44 atoms, lattice volume = 1314.700 Å³
Mn (atom 5 and its equivalents): n₀ = 5.1869, χ₀ = -0.0544 eV⁻¹, χ = -0.0475 eV⁻¹, U = 2.663 eV
Mn (atom 6 and its equivalents): n₀ = 5.2141, χ₀ = -0.0625 eV⁻¹, χ = -0.0526 eV⁻¹, U = 3.016 eV
Mn (atom 7 and its equivalents): n₀ = 5.2088, χ₀ = -0.0630 eV⁻¹, χ = -0.0528 eV⁻¹, U = 3.048 eV
Mn (atom 8 and its equivalents): n₀ = 5.1922, χ₀ = -0.0515 eV⁻¹, χ = -0.0456 eV⁻¹, U = 2.512 eV
Mn (atom 9 and its equivalents): n₀ = 5.2006, χ₀ = -0.0587 eV⁻¹, χ = -0.0502 eV⁻¹, U = 2.884 eV

Our DFT code, linear response in r²SCAN+U, polymorph F2, in the lowest state of the search below, with U in = Mn 2.82 eV, cell repeated 2×1×1
Crystal: 44 atoms, lattice volume = 1314.700 Å³
Mn (atom 5 and its equivalents): n₀ = 5.2123, χ₀ = -0.0653 eV⁻¹, χ = -0.0551 eV⁻¹, U = 2.828 eV
Mn (atom 6 and its equivalents): n₀ = 5.2430, χ₀ = -0.0752 eV⁻¹, χ = -0.0609 eV⁻¹, U = 3.134 eV
Mn (atom 7 and its equivalents): n₀ = 5.2378, χ₀ = -0.0762 eV⁻¹, χ = -0.0614 eV⁻¹, U = 3.163 eV
Mn (atom 8 and its equivalents): n₀ = 5.2170, χ₀ = -0.0611 eV⁻¹, χ = -0.0525 eV⁻¹, U = 2.673 eV
Mn (atom 9 and its equivalents): n₀ = 5.2282, χ₀ = -0.0708 eV⁻¹, χ = -0.0583 eV⁻¹, U = 3.017 eV

U by element, polymorph F2. The U used comes from the state before the last search, as the mean over that element's sites, and the last column is how far it moves when recalculated in that search's lowest state
element  U used (eV)  from             change (eV)
Mn       2.82         linear response  0.14

Occupation-matrix control in r²SCAN+U, polymorph F2, Mn with 5 electrons: 5 of 5 starts converged (the shell has 1 high-spin filling), and the lowest 5 are listed
start                        above lowest (eV an ion)  gap (eV)  moments (μB)
↑ z2 xz yz x2-y2 xy, ↓ none  0.0000                    2.39      Mn |m| 4.45 to 4.58
↑ xz yz x2-y2 xy, ↓ xy       0.0000                    2.39      Mn |m| 4.45 to 4.58
↑ xz yz x2-y2 xy, ↓ x2-y2    0.0000                    2.39      Mn |m| 4.45 to 4.58
↑ xz x2-y2 xy, ↓ x2-y2 xy    0.0000                    2.39      Mn |m| 4.45 to 4.58
↑ yz x2-y2 xy, ↓ x2-y2 xy    0.3891                    1.37      Mn |m| 2.86 to 4.58

Our DFT code, U-ramping in r²SCAN+U, polymorph F2 (some columns)
ramp step   1: up U = 0.0000 eV  F+E_penalty+E_count = -68834.02890934 eV  (n_scf = 23, accepted)
ramp step   2: up U = 0.2500 eV  F+E_penalty+E_count = -68833.82878192 eV  (n_scf = 11, accepted)
ramp step   3: up U = 0.5000 eV  F+E_penalty+E_count = -68833.63356119 eV  (n_scf = 11, accepted)
ramp step   4: up U = 1.0000 eV  F+E_penalty+E_count = -68833.25739490 eV  (n_scf = 12, accepted)
ramp step   5: up U = 1.5000 eV  F+E_penalty+E_count = -68832.89953811 eV  (n_scf = 12, accepted)
ramp step   6: up U = 2.2500 eV  F+E_penalty+E_count = -68832.39523451 eV  (n_scf = 12, accepted)
ramp step   7: up U = 2.8200 eV  F+E_penalty+E_count = -68832.03653356 eV  (n_scf = 12, accepted)

The routes to the ground state at that U, polymorph F2. Each is named for its start, which the run is free to leave. The fillings tried have the nominal charge's count of electrons, or one within an electron of it. Where none of them beat the state that the search began with, an element's lowest filling is that state's
route                          E (eV)        gap (eV)  moments (μB)
lowest of all                  -68832.09202  2.94      Mn +4.50,+4.44,-4.44,+4.56,-4.47
each element's lowest filling  -68832.03653  2.392     Mn +4.52,+4.45,+4.46,+4.58,+4.49
Our code's search              -68832.09202  2.94      Mn +4.50,+4.44,-4.44,+4.56,-4.47
U-ramping                      -68832.03653  2.392     Mn +4.52,+4.45,+4.46,+4.58,+4.49

The state that goes on, after relaxation of the cell and atoms in r²SCAN+U+D4, polymorph F2
state      atoms  volume (Å³ an atom)  space group  E (eV)        gap (eV)  moments (μB)
filling 1  22     30.681               P1           -68833.94252  2.294     Mn +4.55,+4.49,+4.50,+4.60,+4.52

The primitive cell to which the supercells and wavevectors below refer, and its spins, polymorph F2
a =   4.1617  -0.0005   0.0002  (Å; length 4.162)
b =   2.0547  11.1102   0.0030  (Å; length 11.299)
c =   0.1101   3.1797  14.5985  (Å; length 14.941)
element  fractional position   moment (μB)
Mn       0.5347 0.6503 0.8254  +4.55
Mn       0.7452 0.3142 0.5194  +4.49
Mn       0.1088 0.5835 0.5992  +4.50
Mn       0.0888 0.6428 0.0708  +4.60
Mn       0.7450 0.3514 0.0097  +4.52

Collinear spin orders in r²SCAN+U, polymorph F2: the lowest 14 of 56, each against parallel spins in its own supercell (rows of the matrix on the primitive cell)
supercell    spins       above parallel (meV a primitive cell)  gap (eV)
101/011/002  ududududud  -63.856                                3.10
110/020/001  uduudduddu  -63.811                                3.09
101/010/002  ududududud  -63.736                                3.08
101/010/002  uddduduuud  -63.663                                3.10
101/011/002  uddduduuud  -63.551                                3.10
200/010/001  uddudduudu  -63.547                                3.10
110/020/001  uddudduudu  -63.436                                3.10
101/010/002  uuududddud  -63.138                                3.12
101/011/002  uuududddud  -63.002                                3.12
101/011/002  uuddudduud  -62.385                                3.11
101/010/002  uuddudduud  -62.302                                3.12
101/010/002  udduuduudd  -61.554                                3.10
200/010/001  uddddduuuu  -61.508                                3.10
101/011/002  udduuduudd  -61.469                                3.09

The order that is called the lowest from here on, polymorph F2
ududududud in 101/011/002

Heisenberg fit, E = −Σ J s·s′ over pairs of unit spins within 8.25 Å, polymorph F2: 56 orders, rms energy 47.398 meV, rms miss of an order that is left out 2.267 meV
pair   distance (Å)  pairs a cell  J (meV)         error (meV)
Mn–Mn  3.85–3.85     1             -2.671          0.252
Mn–Mn  4.02–4.03     2             -4.104          0.334
Mn–Mn  4.09–4.13     4             -0.458          0.193
Mn–Mn  4.16–4.16     5             -4.095          0.051
Mn–Mn  4.24–4.24     1             -1.595          0.476
Mn–Mn  4.32–4.32     1             0.679           0.791
Mn–Mn  5.46–5.46     1             0.232           2.004
Mn–Mn  5.87–5.87     1             not determined
Mn–Mn  6.43–6.43     1             0.143           0.252
Mn–Mn  6.49–6.51     2             -0.213          0.168
Mn–Mn  7.03–7.03     1             not determined
Mn–Mn  7.09–7.13     2             -0.465          0.374
Mn–Mn  7.14–7.14     2             -1.081          0.263
Mn–Mn  7.21–7.23     4             -0.321          0.121
Mn–Mn  7.34–7.34     1             -1.418          0.278
Mn–Mn  7.43–7.44     2             0.929           0.190
Mn–Mn  7.54–7.54     1             -0.018          0.222
Mn–Mn  7.63–7.63     1             -0.234          0.264
Mn–Mn  7.73–7.73     1             -0.045          0.216
Mn–Mn  7.78–7.79     2             -0.050          0.188
Mn–Mn  7.95–7.95     1             -0.120          0.195
Mn–Mn  8.05–8.05     1             -0.048          0.187
Mn–Mn  8.11–8.11     1             0.012           0.179

Our DFT code, HSE06, polymorph F2, the lowest order, run in supercell 101/011/002
Crystal: 44 atoms, lattice volume = 1349.959 Å³
Magnetization: 0.0000 μB (231.0000 up, 231.0000 down)
Absolute magnetization: 49.3020 μB (∫|ρ↑−ρ↓|, with the PAW one-centre terms)
E sigma→0 (E₀):  -137383.913498 eV

Our DFT code, HSE06, polymorph F2, a rival (uddduduuud in 101/011/002), run in supercell 101/011/002
Crystal: 44 atoms, lattice volume = 1349.959 Å³
Magnetization: 0.0000 μB (231.0000 up, 231.0000 down)
Absolute magnetization: 49.3131 μB (∫|ρ↑−ρ↓|, with the PAW one-centre terms)
E sigma→0 (E₀):  -137383.912691 eV


Classical Monte Carlo on the fitted couplings, without anisotropy, polymorph F2. Those that aren't determined keep the damped fit's own values. The order parameter m is the root of the spins' share in their strongest wavevector, and the other columns are the largest cell's. χ is from the net moment's mean square with nothing subtracted, so in a cell with a net moment it grows with the cell
T (K)  m, 400 spins  m, 1680 spins  m, 4800 spins  C (k_B a spin)  χ (μB/T a spin)  net moment / saturation  wavevector
2.02   0.595         0.859          0.882          1.25            0.0376           0.002                    0.45 0.25 0.333
2.69   0.605         0.808          0.853          0.99            0.0391           0.002                    0.45 0.25 0.333
3.57   0.537         0.615          0.816          0.96            0.0359           0.002                    0.45 0.25 0.333
4.73   0.538         0.447          0.725          1.02            0.0394           0.003                    0.45 0.25 0.333
5.85   0.552         0.347          0.490          0.97            0.0383           0.003                    0.45 0.25 0.333
7.77   0.469         0.259          0.276          1.15            0.0357           0.003                    0.45 0.25 0.333
10     0.441         0.249          0.195          1.54            0.0358           0.004                    0.45 0.25 0.333
12.8   0.417         0.229          0.157          1.14            0.0351           0.004                    0.45 0.375 0.333
16.9   0.370         0.205          0.129          1.20            0.0411           0.005                    0.5 0.375 0.667
20.9   0.335         0.186          0.119          0.90            0.0441           0.006                    0.5 0.375 0.167

Peaks in that Monte Carlo, polymorph F2
spins  peak of m's variance (K)  maximum of smoothed C (K)  its height (k_B a spin)
400    2.74                      8.34                       1.18
1680   3.58                      7.77                       1.23
4800   6.69                      10                         1.34
peak of m's variance for 8 sets of couplings drawn from the fit's errors, each cooled through half as many temperatures, 400 spins (K): 8.43, 9.8, 8.51, 9.64, 4.26, 7.51, 3.37, 9.49
their standard deviation (K): 2.48
m at the lowest temperature (1.76 K), from the smallest cell to the largest: 0.646, 0.856, 0.911
the largest cell's strongest wavevector at the 21 temperatures below the peak: 0.45 0.25 0.333 at 21
its highest m there: 0.911

The lowest order after its own relaxation in r²SCAN+U+D4, polymorph F2. A supercell has its own k-mesh, so this energy doesn't compare with the primitive cell's
state         atoms  volume (Å³ an atom)  space group  E (eV)        gap (eV)  moments (μB)
lowest order  44     30.579               P1           -137668.0436  3.095     Mn |m| 4.46 to 4.59



Our DFT code, the lowest of the runs with spin–orbit coupling, polymorph F2. Fully relativistic potentials give this energy a zero of its own.
Magnetization: |M| = 0.0000 μB,  M = (-0.0000, +0.0000, -0.0000) μB
E sigma→0 (E₀):  -137566.868593 eV
--- Hubbard shell moments (per corrected site; Tr N in electrons; μ in μ_B) ---
  shell 0 (Mn): Tr N=5.2111  μ_S=(-0.6808, -2.5483, -3.9631)  μ_L=(-0.0012, -0.0019, -0.0045)  μ=(-0.6820, -2.5501, -3.9677)
  shell 1 (Mn): Tr N=5.2464  μ_S=(+0.6741, +2.5240, +3.9253)  μ_L=(+0.0010, +0.0053, +0.0080)  μ=(+0.6751, +2.5292, +3.9332)
  shell 2 (Mn): Tr N=5.2430  μ_S=(-0.6745, -2.5251, -3.9269)  μ_L=(-0.0011, -0.0058, -0.0066)  μ=(-0.6756, -2.5309, -3.9335)
  shell 3 (Mn): Tr N=5.2131  μ_S=(+0.6815, +2.5507, +3.9669)  μ_L=(+0.0012, +0.0024, +0.0052)  μ=(+0.6827, +2.5530, +3.9721)
  shell 4 (Mn): Tr N=5.2299  μ_S=(-0.6771, -2.5350, -3.9424)  μ_L=(-0.0010, -0.0047, -0.0072)  μ=(-0.6781, -2.5396, -3.9496)
  (the other shells' lines are left out)



Our DFT code, high-frequency dielectric tensor by linear response in HSE06, polymorph F2, and the hybrid's share of exact exchange
  3.382    0.002   -0.014
  0.002    3.141    0.078
 -0.014    0.078    3.235
3 / trace = 3 / 9.758 = 0.307
Our DFT code warned that the k-mesh looks too coarse for this response.

On the structure relaxed in r2SCAN+EpsX+D4, polymorph F2 (44 atoms, P1, 30.2 Å³ an atom). The gaps are between the points of a coarse k-mesh, and so are upper limits
method and order                E (eV)         gap (eV)  net moment (μB)  moments (μB)
r2SCAN+EpsX+D4, lowest order    -137647.8449   4.993     0.0              Mn |m| 4.48 to 4.61
r2SCAN+EpsX+D4, parallel spins  -137647.64986  4.149     50.0             Mn |m| 4.51 to 4.61
HSE06+D4, lowest order          -137392.70379  3.53      0.0              Mn |m| 4.41 to 4.55

The lowest order's own cell after that relaxation, and its moments over 0.3 μB, polymorph F2
a =   8.2516   0.0005   0.0008  (Å; length 8.252)
b =   2.0869 -11.0895   0.0047  (Å; length 11.284)
c =   4.0155  -3.1639 -14.5196  (Å; length 15.393)
element  fractional position   moment (μB)
Mn       0.0036 0.3509 0.1741  +4.55
Mn       0.7879 0.6854 0.4803  -4.48
Mn       0.6458 0.4180 0.4003  +4.49
Mn       0.4021 0.3569 0.9293  -4.61
Mn       0.5534 0.6473 0.9912  +4.52
Mn       0.5036 0.3509 0.1741  -4.55
Mn       0.2879 0.6854 0.4803  +4.48
Mn       0.1458 0.4180 0.4003  -4.49
Mn       0.9021 0.3569 0.9293  +4.61
Mn       0.0534 0.6473 0.9912  -4.52

Starting structure, polymorph F3 (state F3-13), as r²SCAN+rVV10 relaxed it
atoms  volume (Å³ an atom)
44     28.533

Our DFT code, linear response in r²SCAN+U, polymorph F3, in a first state, with U in = Mn 4.0 eV, cell repeated 1×1×1
Crystal: 44 atoms, lattice volume = 1255.470 Å³
Mn (atom 10 and its equivalents): n₀ = 5.1893, χ₀ = -0.0569 eV⁻¹, χ = -0.0495 eV⁻¹, U = 2.627 eV
Mn (atom 11 and its equivalents): n₀ = 5.1917, χ₀ = -0.0517 eV⁻¹, χ = -0.0456 eV⁻¹, U = 2.590 eV
Mn (atom 12 and its equivalents): n₀ = 5.2275, χ₀ = -0.0686 eV⁻¹, χ = -0.0566 eV⁻¹, U = 3.075 eV
Mn (atom 13 and its equivalents): n₀ = 5.1917, χ₀ = -0.0517 eV⁻¹, χ = -0.0456 eV⁻¹, U = 2.591 eV
Mn (atom 14 and its equivalents): n₀ = 5.2274, χ₀ = -0.0686 eV⁻¹, χ = -0.0566 eV⁻¹, U = 3.075 eV
Mn (atom 15 and its equivalents): n₀ = 5.1837, χ₀ = -0.0559 eV⁻¹, χ = -0.0489 eV⁻¹, U = 2.581 eV
Mn (atom 16 and its equivalents): n₀ = 5.1909, χ₀ = -0.0516 eV⁻¹, χ = -0.0455 eV⁻¹, U = 2.585 eV
Mn (atom 17 and its equivalents): n₀ = 5.2102, χ₀ = -0.0623 eV⁻¹, χ = -0.0526 eV⁻¹, U = 2.969 eV
(the other sites' lines are left out, though they count in each element's mean)

Our DFT code, linear response in r²SCAN+U, polymorph F3, in the lowest state of the search below, with U in = Mn 2.77 eV, cell repeated 1×1×1
Crystal: 44 atoms, lattice volume = 1255.470 Å³
Mn (atom 10 and its equivalents): n₀ = 5.2164, χ₀ = -0.0689 eV⁻¹, χ = -0.0577 eV⁻¹, U = 2.795 eV
Mn (atom 11 and its equivalents): n₀ = 5.2176, χ₀ = -0.0619 eV⁻¹, χ = -0.0529 eV⁻¹, U = 2.757 eV
Mn (atom 12 and its equivalents): n₀ = 5.2600, χ₀ = -0.0834 eV⁻¹, χ = -0.0658 eV⁻¹, U = 3.189 eV
Mn (atom 13 and its equivalents): n₀ = 5.2176, χ₀ = -0.0619 eV⁻¹, χ = -0.0529 eV⁻¹, U = 2.758 eV
Mn (atom 14 and its equivalents): n₀ = 5.2598, χ₀ = -0.0834 eV⁻¹, χ = -0.0658 eV⁻¹, U = 3.188 eV
Mn (atom 15 and its equivalents): n₀ = 5.2106, χ₀ = -0.0680 eV⁻¹, χ = -0.0572 eV⁻¹, U = 2.753 eV
Mn (atom 16 and its equivalents): n₀ = 5.2167, χ₀ = -0.0618 eV⁻¹, χ = -0.0528 eV⁻¹, U = 2.752 eV
Mn (atom 17 and its equivalents): n₀ = 5.2401, χ₀ = -0.0756 eV⁻¹, χ = -0.0613 eV⁻¹, U = 3.094 eV
(the other sites' lines are left out, though they count in each element's mean)

U by element, polymorph F3. The U used comes from the state before the last search, as the mean over that element's sites, and the last column is how far it moves when recalculated in that search's lowest state
element  U used (eV)  from             change (eV)
Mn       2.77         linear response  0.14

Occupation-matrix control in r²SCAN+U, polymorph F3, Mn with 5 electrons: 5 of 5 starts converged (the shell has 1 high-spin filling), and the lowest 5 are listed
start                        above lowest (eV an ion)  gap (eV)  moments (μB)
↑ z2 xz yz x2-y2 xy, ↓ none  0.0000                    2.31      Mn |m| 4.43 to 4.61
↑ xz yz x2-y2 xy, ↓ xy       0.0000                    2.31      Mn |m| 4.43 to 4.61
↑ z2 xz yz xy, ↓ xy          0.7733                    1.50      Mn |m| 2.87 to 4.58
↑ xz yz xy, ↓ xz xy          2.4125                    2.43      Mn |m| 0.90 to 0.98
↑ xz yz xy, ↓ yz xy          2.4199                    2.40      Mn |m| 0.91 to 0.98

Our DFT code, U-ramping in r²SCAN+U, polymorph F3 (some columns)
ramp step   1: up U = 0.0000 eV  F+E_penalty+E_count = -137667.77444025 eV  (n_scf = 21, accepted)
ramp step   2: up U = 0.2500 eV  F+E_penalty+E_count = -137667.37991559 eV  (n_scf = 12, accepted)
ramp step   3: up U = 0.5000 eV  F+E_penalty+E_count = -137666.99483581 eV  (n_scf = 11, accepted)
ramp step   4: up U = 1.0000 eV  F+E_penalty+E_count = -137666.25219963 eV  (n_scf = 12, accepted)
ramp step   5: up U = 1.5000 eV  F+E_penalty+E_count = -137665.54494023 eV  (n_scf = 12, accepted)
ramp step   6: up U = 2.2500 eV  F+E_penalty+E_count = -137664.54700162 eV  (n_scf = 12, accepted)
ramp step   7: up U = 2.7700 eV  F+E_penalty+E_count = -137663.89709020 eV  (n_scf = 12, accepted)

The routes to the ground state at that U, polymorph F3. Each is named for its start, which the run is free to leave. The fillings tried have the nominal charge's count of electrons, or one within an electron of it. Where none of them beat the state that the search began with, an element's lowest filling is that state's
route                          E (eV)         gap (eV)  moments (μB)
lowest of all                  -137664.08444  2.818     Mn |m| 4.40 to 4.57
each element's lowest filling  -137663.89708  2.312     Mn |m| 4.43 to 4.61
Our code's search              -137664.08444  2.818     Mn |m| 4.40 to 4.57
U-ramping                      -137663.89709  2.312     Mn |m| 4.43 to 4.61

The state that goes on, after relaxation of the cell and atoms in r²SCAN+U+D4, polymorph F3
state      atoms  volume (Å³ an atom)  space group  E (eV)         gap (eV)  moments (μB)
filling 1  44     29.312               P-1          -137667.71159  2.268     Mn |m| 4.46 to 4.62

The primitive cell to which the supercells and wavevectors below refer, and its spins, polymorph F3
a =   8.2943   0.0002  -0.0012  (Å; length 8.294)
b =   2.0805  12.3253  -0.0060  (Å; length 12.500)
c =   4.1252   3.1872  12.6140  (Å; length 13.649)
element  fractional position   moment (μB)
Mn       0.6706 0.6805 0.8114  +4.60
Mn       0.1714 0.1066 0.5908  +4.60
Mn       0.0063 0.8040 0.5858  +4.46
Mn       0.1697 0.2543 0.0319  +4.60
Mn       0.3349 0.5571 0.0369  +4.46
Mn       0.1708 0.6804 0.8113  +4.62
Mn       0.6767 0.1077 0.5893  +4.60
Mn       0.4999 0.8247 0.5774  +4.47
Mn       0.6643 0.2534 0.0334  +4.60
Mn       0.8414 0.5364 0.0453  +4.47

Collinear spin orders in r²SCAN+U, polymorph F3: the lowest 14 of 37, each against parallel spins in its own supercell (rows of the matrix on the primitive cell)
supercell    spins                 above parallel (meV a primitive cell)  gap (eV)
100/010/001  uddddududu            -148.703                               2.63
100/010/001  uuuudddddu            -143.860                               2.77
100/010/001  uuuuuddddd            -143.657                               2.79
100/010/001  ududuudddd            -141.818                               2.69
100/010/001  uudduuuudd            -139.782                               2.55
100/010/001  uududddudu            -138.692                               2.75
100/010/001  uuuddduddu            -135.722                               2.70
100/010/001  uududuuuuu            -132.667                               2.31
101/011/002  dddduudddduuuudduuuu  -131.204                               2.73
100/010/001  ududududud            -130.096                               2.57
100/010/001  ududdduduu            -130.047                               2.56
100/010/001  uudduuuddd            -127.963                               2.61
110/020/001  duududduddddduduuduu  -127.244                               2.62
101/011/002  dudduudddduuuuddduuu  -125.832                               2.68
